# Thermoelectric transport: Ca3Sc2P4O16, polymorph S9

The nominal charges in Ca3Sc2P4O16 are Ca +2, Sc +3, P +5 and O -2.

Seebeck coefficient from the bands alone at 300 K, by net doping, for S9 with a gap of 8.75 eV, in μV/K (VASP, r²SCAN without spin–orbit coupling; BoltzTraP2; ± is the largest change with a tenth of the k-points left out)
| State | Carriers | 10¹⁸ per cm³ | 10¹⁹ | 10²⁰ | 10¹⁹, with the rate following the density of states |
| --- | --- | --- | --- | --- | --- |
| S9 | holes (too heavy for band transport) | +699 | +500 ± 1 | +300 | +498 |
| S9 | electrons (too heavy for band transport) | −706 | −508 ± 1 | −311 | −453 |

No power factor or zT
Neither is given for holes and electrons, since their scattering wasn't calculated.
